# A search for the first reaction for F2-1: CrGaPRu3O9

Its self-consistent runs, the preliminary ones and those for corrections included. Energies and band edges depend on the cutoff and k-points, and different programs and functionals share no zero
| Program | Functional | Cutoff (eV) | Cell | Å³/atom | k-points | Energy (eV) | Pressure (GPa) | Largest force (eV/Å) |
| --- | --- | --- | --- | --- | --- | --- | --- | --- |
| VASP | r2scan+rvv10 (spin) | 500 | Cr4O6 | 9.773 | 13 | −125.14555 |  | 0.0436 |
| VASP | r2scan+rvv10 (spin) | 600 | Cr4O6 | 9.686 | 10 | −125.20748 | 0.102 | 0.0005 |
| VASP | r2scan+rvv10 | 500 | Cr4O6 | 9.686 | 13 | −117.00098 |  | 1.2994 |
| VASP | r2scan+rvv10 (spin) | 500 | Cr4O6 | 9.686 | 13 | −125.14691 |  | 0.0029 |
| VASP | r2scan+rvv10 (spin) | 500 | Cr4O6 | 9.686 | 13 | −125.13954 |  | 0.4577 |
| VASP | r2scan+rvv10 (spin) | 500 | Cr4O6 | 9.686 | 13 | −125.25606 |  | 0.2017 |
| VASP | r2scan+rvv10 (spin) | 500 | Cr4O6 | 9.686 | 13 | −125.39213 |  | 0.3998 |
| VASP | r2scan+rvv10 (spin) | 500 | Cr8O12 | 9.686 | 16 | −250.62409 |  | 0.5019 |
| VASP | r2scan+rvv10 (spin) | 600 | Cr4O6 | 9.569 | 10 | −125.51719 | 0.011 | 0.0075 |
| VASP | r2scan+rvv10 (spin) | 600 | Cr8O12 | 9.587 | 8 | −250.88161 | 0.012 | 0.0080 |
| VASP | r2scan+rvv10 (spin) | 500 | Ru2O4 | 10.396 | 15 | −80.16348 |  | 0.1386 |
| VASP | r2scan+rvv10 | 600 | Ru2O4 | 10.327 | 24 | −80.19025 | −0.016 | 0.0177 |
| VASP | r2scan+rvv10 (spin) | 500 | Ru2O4 | 10.327 | 33 | −80.16431 |  | 0.0301 |
| VASP | r2scan+rvv10 | 500 | Ru2O4 | 10.327 | 33 | −80.16432 |  | 0.0307 |
| VASP | r2scan+rvv10 (spin) | 500 | Ru2O4 | 10.327 | 33 | −80.23112 |  | 0.1119 |
| VASP | r2scan+rvv10 (spin) | 500 | Ru4O8 | 10.327 | 18 | −160.34612 |  | 0.3555 |
| VASP | r2scan+rvv10 (spin) | 500 | Ru4O8 | 10.327 | 32 | −160.32042 |  | 0.1981 |
| VASP | r2scan+rvv10 (spin) | 500 | Ru4O8 | 10.327 | 17 | −160.34829 |  | 0.3840 |
| VASP | r2scan+rvv10 (spin) | 600 | Ru4O8 | 10.333 | 13 | −160.41013 | 0.023 | 0.0025 |
| VASP | r2scan+rvv10 (spin) | 600 | Ru4O8 | 10.324 | 13 | −160.40812 | −0.027 | 0.0008 |
| VASP | r2scan+rvv10 (spin) | 600 | Ru2O4 | 10.422 | 24 | −80.24957 | 0.023 | 0.0257 |
| VASP | r2scan+rvv10 (spin) | 600 | Ru2O4 | 10.422 | 84 | −80.25477 | −0.007 | 0.0274 |
| VASP | r2scan+rvv10 (spin) | 500 | Ga3P3O12 | 12.837 | 7 | −170.63745 |  | 0.0996 |
| VASP | r2scan+rvv10 | 600 | Ga3P3O12 | 12.415 | 7 | −170.71620 | −0.030 | 0.0387 |
| VASP | r2scan+rvv10 | 600 | Ga3P3O12 | 12.415 | 17 | −170.71619 | −0.077 | 0.0384 |
| VASP | r2scan+rvv10 | 600 | O1H2 | 650.000 | 1 | −15.06425 | −0.002 | 0.0013 |
| VASP | r2scan+rvv10 | 600 | O1H2 | 650.000 | 1 | −15.06427 | −0.002 | 0.0012 |
| VASP | r2scan+rvv10 (spin) | 500 | H24O12 | 7.553 | 6 | −189.25167 |  | 0.1471 |
| VASP | r2scan+rvv10 | 600 | H24O12 | 7.623 | 6 | −189.36404 | 0.038 | 0.0119 |
| VASP | r2scan+rvv10 | 600 | H24O12 | 7.623 | 16 | −189.36397 | −0.233 | 0.0119 |
| VASP | r2scan+rvv10 (spin) | 500 | H24O12 | 7.799 | 6 | −189.14530 |  | 0.1302 |
| VASP | r2scan+rvv10 | 600 | H24O12 | 7.701 | 6 | −189.29033 | 0.054 | 0.0072 |
| VASP | r2scan+rvv10 | 600 | H24O12 | 7.701 | 18 | −189.29000 | −0.189 | 0.0077 |
| VASP | r2scan+rvv10 (spin) | 500 | H8O4 | 6.227 | 12 | −63.04217 |  | 0.1829 |
| VASP | r2scan+rvv10 | 600 | H8O4 | 6.064 | 12 | −63.09340 | 0.126 | 0.0226 |
| VASP | r2scan+rvv10 | 600 | H8O4 | 6.064 | 40 | −63.09294 | −0.169 | 0.0225 |
| VASP | r2scan+rvv10 (spin) | 500 | Ga2H4P2O10 | 9.316 | 12 | −145.89167 |  | 0.1745 |
| VASP | r2scan+rvv10 | 600 | Ga2H4P2O10 | 9.135 | 10 | −145.95995 | 0.044 | 0.0176 |
| VASP | r2scan+rvv10 | 600 | Ga2H4P2O10 | 9.135 | 44 | −145.96019 | 0.051 | 0.0178 |
| VASP | r2scan+rvv10 (spin) | 500 | Cr2H2O4 | 7.814 | 24 | −78.69890 |  | 0.1107 |
| VASP | r2scan+rvv10 (spin) | 600 | Cr2H2O4 | 7.763 | 16 | −78.73051 | −0.049 | 0.0041 |
| VASP | r2scan+rvv10 | 500 | Cr2H2O4 | 7.763 | 20 | −74.07657 |  | 1.1776 |
| VASP | r2scan+rvv10 (spin) | 500 | Cr2H2O4 | 7.763 | 20 | −78.69862 |  | 0.0339 |
| VASP | r2scan+rvv10 (spin) | 500 | Cr2H2O4 | 7.763 | 20 | −78.67345 |  | 0.1104 |
| VASP | r2scan+rvv10 (spin) | 500 | Cr4H4O8 | 7.763 | 15 | −157.43941 |  | 0.1566 |
| VASP | r2scan+rvv10 (spin) | 500 | Cr2H2O4 | 7.763 | 23 | −78.69997 |  | 0.0337 |
| VASP | r2scan+rvv10 (spin) | 500 | Cr4H4O8 | 7.763 | 15 | −157.39226 |  | 0.0498 |
| VASP | r2scan+rvv10 (spin) | 500 | Cr4H4O8 | 7.763 | 14 | −157.41768 |  | 0.1583 |
| VASP | r2scan+rvv10 (spin) | 500 | Cr4H4O8 | 7.763 | 16 | −157.38530 |  | 0.1020 |
| VASP | r2scan+rvv10 (spin) | 600 | Cr4H4O8 | 7.716 | 15 | −157.52761 | 0.117 | 0.0047 |
| VASP | r2scan+rvv10 (spin) | 500 | Ga3P1O7 | 11.078 | 12 | −106.83253 |  | 0.0940 |
| VASP | r2scan+rvv10 | 600 | Ga3P1O7 | 10.997 | 6 | −106.85677 | 0.046 | 0.0109 |
| VASP | r2scan+rvv10 | 600 | Ga3P1O7 | 10.997 | 28 | −106.85990 | 0.076 | 0.0090 |
| VASP | r2scan+rvv10 (spin) | 500 | Cr2H4P2O10 | 9.200 | 12 | −158.55360 |  | 0.2467 |
| VASP | r2scan+rvv10 (spin) | 600 | Cr2H4P2O10 | 9.075 | 10 | −158.64453 | 0.032 | 0.0112 |
| VASP | r2scan+rvv10 | 500 | Cr2H4P2O10 | 9.075 | 12 | −152.90839 |  | 0.4376 |
| VASP | r2scan+rvv10 (spin) | 500 | Cr2H4P2O10 | 9.075 | 12 | −158.58170 |  | 0.0350 |
| VASP | r2scan+rvv10 (spin) | 500 | Cr2H4P2O10 | 9.075 | 12 | −158.56900 |  | 0.0303 |
| VASP | r2scan+rvv10 (spin) | 500 | Cr4H8P4O20 | 9.075 | 8 | −317.15931 |  | 0.0377 |
| VASP | r2scan+rvv10 (spin) | 500 | Cr2H4P2O10 | 9.075 | 16 | −158.58391 |  | 0.0364 |
| VASP | r2scan+rvv10 (spin) | 600 | Cr2H4P2O10 | 9.075 | 44 | −158.64505 | 0.014 | 0.0116 |
